# A search for the first reaction for F1-1: Sc2SnI8

Its self-consistent runs, the preliminary ones and those for corrections included. Energies and band edges depend on the cutoff and k-points, and different programs and functionals share no zero
| Program | Functional | Cutoff (eV) | Cell | Å³/atom | k-points | Energy (eV) | Pressure (GPa) | Largest force (eV/Å) |
| --- | --- | --- | --- | --- | --- | --- | --- | --- |
| VASP | r2scan+rvv10 (spin) | 500 | Sc2I6 | 40.857 | 4 | −184.59865 |  | 0.0376 |
| VASP | r2scan+rvv10 | 600 | Sc2I6 | 38.146 | 4 | −184.68624 | −0.011 | 0.0019 |
| VASP | r2scan+rvv10 | 600 | Sc2I6 | 38.146 | 15 | −184.68634 | −0.013 | 0.0025 |
| VASP | r2scan+rvv10 (spin) | 500 | Sn3I6 | 40.501 | 7 | −223.63138 |  | 0.0540 |
| VASP | r2scan+rvv10 | 600 | Sn3I6 | 38.609 | 6 | −223.70670 | 0.012 | 0.0159 |
| VASP | r2scan+rvv10 | 600 | Sn3I6 | 38.609 | 20 | −223.69228 | 0.030 | 0.0312 |
| VASP | r2scan+rvv10 (spin) | 500 | Sn5I10 | 43.650 | 4 | −372.75196 |  | 0.0657 |
| VASP | r2scan+rvv10 | 600 | Sn5I10 | 40.909 | 4 | −372.88663 | −0.009 | 0.0076 |
| VASP | r2scan+rvv10 | 600 | Sn5I10 | 40.909 | 8 | −372.89986 | 0.002 | 0.0093 |
| VASP | r2scan+rvv10 (spin) | 500 | Si12O26 | 24.976 | 4 | −353.94019 |  | 2.5350 |
| VASP | r2scan+rvv10 (spin) | 600 | Si12O26 | 21.046 | 4 | −354.52086 | 0.029 | 0.0202 |
| VASP | r2scan+rvv10 (spin) | 600 | Si12O26 | 21.049 | 4 | −354.51997 | −0.009 | 0.0095 |
| VASP | r2scan+rvv10 | 500 | Si12O26 | 21.049 | 4 | −350.94095 |  | 1.7970 |
| VASP | r2scan+rvv10 (spin) | 500 | Si12O26 | 21.049 | 4 | −354.55757 |  | 0.0176 |
| VASP | r2scan+rvv10 (spin) | 500 | Si12O26 | 21.049 | 4 | −354.55267 |  | 0.0173 |
| VASP | r2scan+rvv10 (spin) | 500 | Si12O26 | 21.049 | 4 | −354.55351 |  | 0.0173 |
| VASP | r2scan+rvv10 (spin) | 500 | Si12O26 | 21.049 | 4 | −354.55494 |  | 0.0176 |
| VASP | r2scan+rvv10 (spin) | 600 | Si12O26 | 21.049 | 13 | −354.52003 | −0.023 | 0.0098 |
| VASP | r2scan+rvv10 (spin) | 500 | Si12O26 | 24.976 | 7 | −353.94153 |  | 2.5228 |
| VASP | r2scan+rvv10 (spin) | 500 | Si12O26 | 24.976 | 7 | −353.94149 |  | 2.5224 |
| VASP | r2scan+rvv10 (spin) | 500 | Si12O26 | 24.976 | 7 | −353.94236 |  | 2.5099 |
| VASP | r2scan+rvv10 (spin) | 500 | Si12O26 | 24.976 | 7 | −353.94192 |  | 2.5092 |
| VASP | r2scan+rvv10 (spin) | 600 | Si12O26 | 21.164 | 4 | −354.51589 | −0.051 | 0.0245 |
| VASP | r2scan+rvv10 (spin) | 600 | Si12O26 | 20.975 | 4 | −354.51530 | 0.031 | 0.0114 |
| VASP | r2scan+rvv10 (spin) | 500 | Si10O16 | 19.037 | 7 | −242.55733 |  | 0.3786 |
| VASP | r2scan+rvv10 | 600 | Si10O16 | 17.382 | 6 | −242.94654 | 0.156 | 0.3744 |
| VASP | r2scan+rvv10 | 600 | Si10O16 | 17.141 | 7 | −242.96288 | 0.018 | 0.0134 |
| VASP | r2scan+rvv10 | 600 | Si10O16 | 17.141 | 26 | −242.96299 | 0.024 | 0.0136 |
| VASP | r2scan+rvv10 (spin) | 500 | Si3O6 | 12.652 | 13 | −88.07432 |  | 0.0494 |
| VASP | r2scan+rvv10 | 600 | Si3O6 | 12.206 | 7 | −88.09408 | −0.076 | 0.0245 |
| VASP | r2scan+rvv10 | 600 | Si3O6 | 12.206 | 27 | −88.09413 | −0.072 | 0.0242 |
| VASP | r2scan+rvv10 (spin) | 500 | Si3O6 | 12.651 | 13 | −88.07486 |  | 0.0478 |
| VASP | r2scan+rvv10 | 600 | Si3O6 | 12.202 | 7 | −88.09402 | −0.085 | 0.0251 |
| VASP | r2scan+rvv10 | 600 | Si3O6 | 12.202 | 27 | −88.09409 | −0.088 | 0.0247 |
| VASP | r2scan+rvv10 (spin) | 500 | Si6O12 | 12.727 | 9 | −176.09849 |  | 0.1143 |
| VASP | r2scan+rvv10 | 600 | Si6O12 | 12.127 | 9 | −176.16786 | 0.059 | 0.0090 |
| VASP | r2scan+rvv10 | 600 | Si6O12 | 12.127 | 35 | −176.16774 | 0.035 | 0.0101 |
| VASP | r2scan+rvv10 (spin) | 500 | O4Si4I8 | 39.031 | 6 | −273.46935 |  | 0.1863 |
| VASP | r2scan+rvv10 | 600 | O4Si4I8 | 32.811 | 6 | −273.76341 | −0.013 | 0.0307 |
| VASP | r2scan+rvv10 | 600 | O4Si4I8 | 32.889 | 6 | −273.76341 | −0.001 | 0.0052 |
| VASP | r2scan+rvv10 | 600 | O4Si4I8 | 32.889 | 23 | −273.76563 | −0.006 | 0.0048 |
| VASP | r2scan+rvv10 (spin) | 500 | Sc2Si2O7 | 11.521 | 15 | −123.26154 |  | 0.0626 |
| VASP | r2scan+rvv10 | 600 | Sc2Si2O7 | 11.423 | 10 | −123.28346 | 0.021 | 0.0091 |
| VASP | r2scan+rvv10 | 600 | Sc2Si2O7 | 11.423 | 52 | −123.28437 | 0.008 | 0.0090 |
